# A search for the first reaction for S1: CsNa5O3

Its self-consistent runs, the preliminary ones and those for corrections included. Energies and band edges depend on the cutoff and k-points, and different programs and functionals share no zero
| Program | Functional | Cutoff (eV) | Cell | Å³/atom | k-points | Energy (eV) | Pressure (GPa) | Largest force (eV/Å) |
| --- | --- | --- | --- | --- | --- | --- | --- | --- |
| VASP | r2scan+rvv10 (spin) | 500 | Cs2O1 | 33.024 | 8 | −61.83987 |  | 0.0412 |
| VASP | r2scan+rvv10 | 600 | Cs2O1 | 32.076 | 8 | −61.83168 | 0.018 | 0.0028 |
| VASP | r2scan+rvv10 | 600 | Cs2O1 | 32.076 | 28 | −61.84299 | −0.006 | 0.0063 |
| VASP | r2scan+rvv10 (spin) | 500 | Na2O1 | 13.767 | 10 | −16.54426 |  | 0.0000 |
| VASP | r2scan+rvv10 | 600 | Na2O1 | 13.576 | 8 | −16.54384 | −0.017 | 0.0000 |
| VASP | r2scan+rvv10 | 600 | Na2O1 | 13.576 | 29 | −16.54560 | 0.182 | 0.0000 |
| VASP | r2scan+rvv10 (spin) | 500 | Cs2N6 | 21.648 | 6 | −108.37885 |  | 0.2485 |
| VASP | r2scan+rvv10 | 600 | Cs2N6 | 20.985 | 5 | −108.42671 | 0.037 | 0.0157 |
| VASP | r2scan+rvv10 | 600 | Cs2N6 | 20.985 | 18 | −108.43107 | −0.038 | 0.0157 |
| VASP | r2scan+rvv10 (spin) | 500 | N8O8Cs8 | 22.427 | 7 | −349.60880 |  | 0.2646 |
| VASP | r2scan+rvv10 | 600 | N8O8Cs8 | 21.296 | 6 | −349.81353 | 0.002 | 0.0131 |
| VASP | r2scan+rvv10 | 600 | N8O8Cs8 | 21.296 | 17 | −349.81345 | −0.035 | 0.0135 |
| VASP | r2scan+rvv10 (spin) | 500 | O2Na2Cs2 | 20.837 | 12 | −78.39202 |  | 0.1209 |
| VASP | r2scan+rvv10 | 600 | O2Na2Cs2 | 20.513 | 9 | −78.39633 | −0.017 | 0.0110 |
| VASP | r2scan+rvv10 | 600 | O2Na2Cs2 | 20.513 | 30 | −78.39760 | 0.023 | 0.0151 |
